# A search for the first reaction for S6: PtPb3Cl10

Its self-consistent runs, the preliminary ones and those for corrections included. Energies and band edges depend on the cutoff and k-points, and different programs and functionals share no zero
| Program | Functional | Cutoff (eV) | Cell | Å³/atom | k-points | Energy (eV) | Pressure (GPa) | Largest force (eV/Å) |
| --- | --- | --- | --- | --- | --- | --- | --- | --- |
| VASP | r2scan+rvv10 (spin) | 500 | Pb4Cl8 | 26.888 | 8 | −285.51118 |  | 0.0285 |
| VASP | r2scan+rvv10 | 600 | Pb4Cl8 | 25.829 | 6 | −285.58023 | −0.005 | 0.0029 |
| VASP | r2scan+rvv10 | 600 | Pb4Cl8 | 25.829 | 18 | −285.58314 | 0.064 | 0.0036 |
| VASP | r2scan+rvv10 (spin) | 500 | Pt2Pb2Cl12 | 25.897 | 7 | −297.76150 |  | 0.0985 |
| VASP | r2scan+rvv10 | 600 | Pt2Pb2Cl12 | 25.038 | 5 | −297.96430 | 0.009 | 0.0090 |
| VASP | r2scan+rvv10 | 600 | Pt2Pb2Cl12 | 25.010 | 5 | −297.96437 | 0.005 | 0.0007 |
| VASP | r2scan+rvv10 | 600 | Pt2Pb2Cl12 | 25.010 | 24 | −297.96611 | 0.079 | 0.0021 |
| VASP | r2scan+rvv10 (spin) | 500 | H2Cl2 | 20.032 | 18 | −20.77009 |  | 0.0315 |
| VASP | r2scan+rvv10 | 600 | H2Cl2 | 17.994 | 12 | −20.79738 | 0.004 | 0.0020 |
| VASP | r2scan+rvv10 | 600 | H2Cl2 | 17.994 | 62 | −20.79758 | 0.026 | 0.0016 |
| VASP | r2scan+rvv10 | 600 | Cl1H1 | 975.000 | 1 | −10.09777 | −0.000 | 0.0006 |
| VASP | r2scan+rvv10 | 600 | Cl1H1 | 975.000 | 1 | −10.09776 | −0.000 | 0.0006 |
